# More states and competing phases in DFT: LuGa2W3

DFT here is VASP in r²SCAN+rVV10.

S5, as DFT relaxed it:
Cmcm; a 3.287, b 28.349, c 4.395, α 90.0, β 90.0, γ 90.0
Lu 4c 0.000 0.572 0.750
Ga 4c 0.500 0.606 0.250
Ga 4c 0.000 0.980 0.750
W 4c 0.000 0.749 0.750
W 4c 0.500 0.669 0.750
W 4c 0.000 0.675 0.250
Lu has 16 neighbours at 2.91–3.66 Å; Ga has 9 neighbours at 2.46–3.12 Å; W has 10 to 14 neighbours at 2.55–3.29 Å.

The relaxation of S5 on the coarser k-mesh, printed by the script:
step   energy/eV  volume/Å³  force/(eV/Å)  pressure/GPa  cycles
   1  -440.19031    206.462         0.128        -1.605      54
   2  -440.20045    204.759        0.0451         0.416      16
   3  -440.20073    205.104        0.0069        -0.251      26
   4  -440.20101    204.923        0.0252        -0.216      18
   5  -440.19274     203.27        0.0798         1.429      21
   6  -440.20082    204.708        0.0089         0.131      14
   7  -440.20088    204.793        0.0051         0.201      19
   8  -440.19946    205.665        0.0204        -0.725      17
   9  -440.20083    204.984        0.0011        -0.111      14
  10   -440.2009    204.915        0.0008        -0.078      27
  11  -440.17941    204.915        0.1047        -0.183      22
  12  -440.18434    204.565        0.0142         0.288      12
  13  -440.18464    204.844        0.0136        -0.122      25
  14  -440.18461    204.772        0.0029        -0.026      25

VASP's OSZICAR for S5, on the final 10×8×3 k-mesh:
       N       E                     dE             d eps       ncg     rms          rms(c)
DAV:   1    -0.451657145753E+03   -0.45166E+03   -0.38915E+01 28496   0.654E+01    0.527E+01
DAV:   2    -0.480258501678E+03   -0.28601E+02   -0.22689E+02 27252   0.607E+01    0.398E+01
DAV:   3    -0.444162545214E+03    0.36096E+02   -0.14183E+02 28194   0.135E+02    0.522E+01
DAV:   4    -0.451134382426E+03   -0.69718E+01   -0.51415E+01 22776   0.166E+01    0.747E+01
DAV:   5    -0.445895506938E+03    0.52389E+01   -0.11412E+01 26106   0.173E+01    0.776E+01
DAV:   6    -0.442097765002E+03    0.37977E+01   -0.97378E+00 26674   0.174E+01    0.110E+02
DAV:   7    -0.451932471038E+03   -0.98347E+01   -0.34299E+01 26592   0.606E+01    0.212E+01
DAV:   8    -0.450402165858E+03    0.15303E+01   -0.66941E+00 23168   0.269E+01    0.357E+01
DAV:   9    -0.453769882624E+03   -0.33677E+01   -0.22416E+00 25188   0.117E+01    0.659E+01
DAV:  10    -0.449779538457E+03    0.39903E+01   -0.18161E+00 26556   0.104E+01    0.900E+01
DAV:  11    -0.447140101150E+03    0.26394E+01   -0.98280E-01 25744   0.244E+01    0.844E+01
DAV:  12    -0.445591951445E+03    0.15481E+01   -0.55885E-01 25096   0.422E+00    0.778E+01
DAV:  13    -0.443961803813E+03    0.16301E+01   -0.58186E-01 26528   0.459E+00    0.633E+01
DAV:  14    -0.441574648212E+03    0.23872E+01   -0.22647E+00 26776   0.102E+01    0.432E+01
DAV:  15    -0.440258417016E+03    0.13162E+01   -0.32372E+00 27034   0.157E+01    0.231E+01
DAV:  16    -0.440242426519E+03    0.15990E-01   -0.76520E-01 25724   0.444E+00    0.148E+01
DAV:  17    -0.440249855392E+03   -0.74289E-02   -0.11600E-01 26560   0.124E+00    0.142E+01
DAV:  18    -0.440251047504E+03   -0.11921E-02   -0.11137E-02 28810   0.306E-01    0.141E+01
DAV:  19    -0.440251136192E+03   -0.88688E-04   -0.12841E-03 25656   0.772E-02    0.141E+01
DAV:  20    -0.440261798780E+03   -0.10663E-01   -0.19851E-03 25258   0.640E-01    0.149E+01
DAV:  21    -0.440197077376E+03    0.64721E-01   -0.32673E-01 26392   0.822E+00    0.405E+00
DAV:  22    -0.440196451288E+03    0.62609E-03   -0.58019E-02 26584   0.203E+00    0.281E+00
DAV:  23    -0.440197719228E+03   -0.12679E-02   -0.10030E-02 27744   0.359E-01    0.271E+00
DAV:  24    -0.440198770715E+03   -0.10515E-02   -0.12460E-03 26706   0.268E-01    0.306E+00
DAV:  25    -0.440197168786E+03    0.16019E-02   -0.25315E-03 24680   0.539E-01    0.190E+00
DAV:  26    -0.440196515097E+03    0.65369E-03   -0.55708E-03 27700   0.699E-01    0.895E-01
DAV:  27    -0.440194504972E+03    0.20101E-02   -0.32218E-03 25520   0.855E-01    0.846E-01
DAV:  28    -0.440194189823E+03    0.31515E-03   -0.18566E-03 26792   0.260E-01    0.845E-01
DAV:  29    -0.440192826425E+03    0.13634E-02   -0.31367E-03 24776   0.921E-01    0.852E-01
DAV:  30    -0.440192795149E+03    0.31277E-04   -0.69512E-04 26656   0.165E-01    0.829E-01
DAV:  31    -0.440192789741E+03    0.54076E-05   -0.16136E-04 24458   0.185E-01    0.823E-01
DAV:  32    -0.440192954042E+03   -0.16430E-03   -0.47492E-04 22832   0.158E-01    0.873E-01
DAV:  33    -0.440193012108E+03   -0.58066E-04   -0.15365E-04 24264   0.175E-01    0.934E-01
DAV:  34    -0.440193048541E+03   -0.36433E-04   -0.74921E-05 25944   0.539E-02    0.984E-01
DAV:  35    -0.440193065372E+03   -0.16830E-04   -0.13037E-05 16352   0.556E-02    0.991E-01
DAV:  36    -0.440193079017E+03   -0.13645E-04   -0.24213E-05 19208   0.356E-02    0.103E+00
DAV:  37    -0.440193083134E+03   -0.41169E-05   -0.34931E-06 12968   0.101E-02    0.104E+00
DAV:  38    -0.440193076509E+03    0.66251E-05   -0.16540E-06 10432   0.217E-02    0.101E+00
DAV:  39    -0.440193018384E+03    0.58125E-04   -0.27380E-05 21496   0.243E-02    0.865E-01
DAV:  40    -0.440193012472E+03    0.59114E-05   -0.42543E-06 13960   0.153E-02    0.792E-01
DAV:  41    -0.440193026232E+03   -0.13760E-04   -0.78213E-05 22248   0.123E-01    0.646E-01
DAV:  42    -0.440192965870E+03    0.60362E-04   -0.88045E-05 23128   0.996E-02    0.422E-01
DAV:  43    -0.440192973153E+03   -0.72834E-05   -0.78109E-05 24328   0.309E-02    0.220E-01
DAV:  44    -0.440192973948E+03   -0.79468E-06   -0.25617E-05 20560   0.646E-02
   1 F= -.44019297E+03 E0= -.44018458E+03  d E =-.167871E-01

S6, as DFT relaxed it:
Cmmm; a 4.384, b 28.400, c 3.285, α 90.0, β 90.0, γ 90.0
Lu 4j 0.500 0.822 0.500
Ga 4i 0.000 0.856 0.000
Ga 4i 0.000 0.770 0.000
W 2a 0.000 0.000 0.000
W 4i 0.500 0.920 0.000
W 2c 0.500 0.000 0.500
W 4j 0.000 0.925 0.500
Lu has 16 neighbours at 2.90–3.65 Å; Ga has 9 neighbours at 2.45–3.12 Å; W has 10 to 14 neighbours at 2.55–3.29 Å.

The relaxation of S6 on the coarser k-mesh, printed by the script:
step   energy/eV  volume/Å³  force/(eV/Å)  pressure/GPa  cycles
   1  -440.16667    206.452        0.1709        -2.149      48
   2  -440.17593    203.994        0.0391         0.742      17
   3   -440.1785    204.678        0.0066         0.163      18
   4  -440.17862    204.864        0.0067          1.87      13
   5  -439.91821    215.341        0.0856        -7.996      15
   6  -440.16971    206.823        0.0055        -1.634      20
   7  -440.17634    205.902        0.0018        -0.881      17
   8  -440.17856    204.843        0.0037         0.014      18
   9  -440.17208    204.843        0.1488         -0.15      31
  10  -440.18008    204.533         0.025         0.168      12
  11  -440.18028    204.681        0.0058        -0.515      17
  12  -440.17969    204.482        0.0331         0.116      15
  13  -440.18015    204.507        0.0233         0.232      15
  14  -440.18017    204.528        0.0128          0.04      24

VASP's OSZICAR for S6, on the final 10×8×3 k-mesh:
       N       E                     dE             d eps       ncg     rms          rms(c)
DAV:   1    -0.450712685950E+03   -0.45071E+03   -0.38959E+01 27528   0.679E+01    0.540E+01
DAV:   2    -0.472114679687E+03   -0.21402E+02   -0.18228E+02 26520   0.577E+01    0.291E+01
DAV:   3    -0.443289563632E+03    0.28825E+02   -0.85899E+01 27634   0.105E+02    0.524E+01
DAV:   4    -0.447617793949E+03   -0.43282E+01   -0.39534E+01 23160   0.145E+01    0.682E+01
DAV:   5    -0.443918603136E+03    0.36992E+01   -0.98035E+00 24912   0.152E+01    0.881E+01
DAV:   6    -0.443909616311E+03    0.89868E-02   -0.57490E+00 24840   0.159E+01    0.109E+01
DAV:   7    -0.441583563146E+03    0.23261E+01   -0.29740E+00 23918   0.114E+01    0.152E+01
DAV:   8    -0.441470152188E+03    0.11341E+00   -0.43401E-01 25216   0.382E+00    0.923E+00
DAV:   9    -0.441456644702E+03    0.13507E-01   -0.59494E-02 26408   0.823E-01    0.886E+00
DAV:  10    -0.441468164576E+03   -0.11520E-01   -0.99179E-03 28088   0.387E-01    0.872E+00
DAV:  11    -0.441271876774E+03    0.19629E+00   -0.29252E-01 23782   0.364E+00    0.740E+00
DAV:  12    -0.440598763025E+03    0.67311E+00   -0.11371E+00 24288   0.102E+01    0.180E+01
DAV:  13    -0.440455812086E+03    0.14295E+00   -0.23775E-01 23914   0.295E+00    0.851E+00
DAV:  14    -0.440457136111E+03   -0.13240E-02   -0.34907E-02 25448   0.636E-01    0.871E+00
DAV:  15    -0.440454317587E+03    0.28185E-02   -0.32411E-03 30010   0.158E-01    0.865E+00
DAV:  16    -0.440395248602E+03    0.59069E-01   -0.20704E-02 27352   0.133E+00    0.622E+00
DAV:  17    -0.440201589283E+03    0.19366E+00   -0.47332E-01 27088   0.791E+00    0.714E+00
DAV:  18    -0.440190554279E+03    0.11035E-01   -0.14708E-01 26608   0.293E+00    0.399E+00
DAV:  19    -0.440195929740E+03   -0.53755E-02   -0.34506E-02 26026   0.107E+00    0.290E+00
DAV:  20    -0.440193102855E+03    0.28269E-02   -0.77093E-03 27144   0.112E+00    0.305E+00
DAV:  21    -0.440194918612E+03   -0.18158E-02   -0.40921E-03 26434   0.702E-01    0.227E+00
DAV:  22    -0.440200368868E+03   -0.54503E-02   -0.15917E-02 27816   0.124E+00    0.318E+00
DAV:  23    -0.440201298891E+03   -0.93002E-03   -0.47257E-03 29832   0.549E-01    0.350E+00
DAV:  24    -0.440199904190E+03    0.13947E-02   -0.13613E-03 29040   0.259E-01    0.357E+00
DAV:  25    -0.440199885665E+03    0.18525E-04   -0.40847E-04 26552   0.657E-02    0.374E+00
DAV:  26    -0.440200002045E+03   -0.11638E-03   -0.71100E-05 22640   0.390E-02    0.388E+00
DAV:  27    -0.440197761649E+03    0.22404E-02   -0.12030E-03 24112   0.258E-01    0.403E+00
DAV:  28    -0.440196805374E+03    0.95628E-03   -0.49867E-04 22984   0.911E-02    0.399E+00
DAV:  29    -0.440194803295E+03    0.20021E-02   -0.96579E-04 25064   0.337E-01    0.356E+00
DAV:  30    -0.440193482342E+03    0.13210E-02   -0.96427E-04 26920   0.219E-01    0.329E+00
DAV:  31    -0.440192890729E+03    0.59161E-03   -0.32380E-04 23440   0.720E-02    0.291E+00
DAV:  32    -0.440191082719E+03    0.18080E-02   -0.15038E-03 28432   0.379E-01    0.173E+00
DAV:  33    -0.440190236099E+03    0.84662E-03   -0.16541E-03 29208   0.220E-01    0.758E-01
DAV:  34    -0.440189976763E+03    0.25934E-03   -0.55998E-04 27884   0.131E-01    0.603E-01
DAV:  35    -0.440189843351E+03    0.13341E-03   -0.16641E-04 26696   0.743E-02    0.655E-01
DAV:  36    -0.440189681037E+03    0.16231E-03   -0.10510E-04 27158   0.691E-02    0.679E-01
DAV:  37    -0.440189664050E+03    0.16987E-04   -0.34284E-05 24096   0.298E-02    0.600E-01
DAV:  38    -0.440189693559E+03   -0.29509E-04   -0.14734E-05 16944   0.336E-02    0.451E-01
DAV:  39    -0.440189676623E+03    0.16936E-04   -0.17479E-05 16560   0.535E-02    0.332E-01
DAV:  40    -0.440189658202E+03    0.18421E-04   -0.32304E-05 20522   0.318E-02    0.224E-01
DAV:  41    -0.440189658763E+03   -0.56185E-06   -0.87581E-06 15288   0.148E-02
   1 F= -.44018966E+03 E0= -.44018039E+03  d E =-.185383E-01

Lu3Ga5, as DFT relaxed it:
Pnma; a 11.147, b 9.480, c 5.883, α 90.0, β 90.0, γ 90.0
Lu 4c 0.074 0.750 0.347
Lu 8d 0.352 0.508 0.391
Ga 8d 0.091 0.052 0.375
Ga 4c 0.253 0.750 0.673
Ga 4c 0.006 0.750 0.871
Ga 4c 0.302 0.750 0.110
Lu has 15 or 17 neighbours at 2.78–4.11 Å; Ga has 6 to 9 neighbours at 2.61–3.25 Å.

The relaxation of Lu3Ga5 on the coarser k-mesh, printed by the script:
step   energy/eV  volume/Å³  force/(eV/Å)  pressure/GPa  cycles
   1  -689.08436    620.977        0.2206         0.292      20
   2  -689.19653    621.442         0.109         0.086      13
   3  -689.22248    622.142        0.0599        -2.049      17
   4  -689.22155    622.142        0.0221        -0.082      23
   5   -689.2268    621.386        0.1099        -0.236      12
   6  -689.22438    620.492        0.0324         0.275      16
   7  -689.22646    621.657        0.0224         2.005      12
   8  -689.10871    637.382        0.1185        -1.989      25
   9  -689.20953    628.822        0.0265        -1.459      19
  10  -689.22324    625.824        0.0172        -0.099      13
  11  -689.22332    625.641        0.0201        -0.134      12
  12  -689.22402    625.505        0.0112        -0.592      14
  13  -689.03609    615.551        0.3098          1.28      16
  14  -689.22493     624.74        0.0266        -0.388      16
  15  -689.22494    624.665        0.0265        -0.303      18
  16  -689.22143    624.453        0.0463        -0.416      12
  17   -689.2263    621.386        0.0187          0.03      18
  18  -689.22796    621.666        0.0125        -0.078      16

VASP's OSZICAR for Lu3Ga5, on the final 6×4×3 k-mesh:
       N       E                     dE             d eps       ncg     rms          rms(c)
DAV:   1    -0.689460575342E+03   -0.68946E+03   -0.15095E+01 22560   0.148E+01    0.130E+01
DAV:   2    -0.689206287843E+03    0.25429E+00   -0.23152E+00 21330   0.104E+01    0.948E+00
DAV:   3    -0.689341142442E+03   -0.13485E+00   -0.14485E+00 22725   0.933E+00    0.797E+00
DAV:   4    -0.689362152443E+03   -0.21010E-01   -0.43815E-01 25125   0.352E+00    0.303E+00
DAV:   5    -0.689312816617E+03    0.49336E-01   -0.27079E-01 21960   0.315E+00    0.249E+00
DAV:   6    -0.689318490009E+03   -0.56734E-02   -0.69281E-02 23505   0.125E+00    0.219E+00
DAV:   7    -0.689317401370E+03    0.10886E-02   -0.25574E-02 22080   0.104E+00    0.377E+00
DAV:   8    -0.689321404687E+03   -0.40033E-02   -0.98932E-03 29850   0.420E-01    0.620E+00
DAV:   9    -0.689319064365E+03    0.23403E-02   -0.16027E-03 22710   0.171E-01    0.489E+00
DAV:  10    -0.689314687372E+03    0.43770E-02   -0.49142E-03 22890   0.353E-01    0.107E+00
DAV:  11    -0.689314448493E+03    0.23888E-03   -0.67968E-04 24570   0.159E-01    0.607E-01
DAV:  12    -0.689314739834E+03   -0.29134E-03   -0.22868E-04 20310   0.699E-02    0.969E-01
DAV:  13    -0.689314441017E+03    0.29882E-03   -0.19988E-04 16485   0.613E-02    0.600E-01
DAV:  14    -0.689314314757E+03    0.12626E-03   -0.11879E-04 20130   0.103E-01    0.372E-01
DAV:  15    -0.689314262787E+03    0.51971E-04   -0.13647E-05 13260   0.221E-02    0.284E-01
DAV:  16    -0.689314173266E+03    0.89520E-04   -0.62304E-05 16245   0.998E-03    0.958E-03
DAV:  17    -0.689314162724E+03    0.10542E-04   -0.47843E-06 11115   0.131E-02    0.331E-02
DAV:  18    -0.689314173663E+03   -0.10939E-04   -0.23709E-06 10185   0.741E-03    0.181E-02
DAV:  19    -0.689314179076E+03   -0.54130E-05   -0.17546E-06 10020   0.584E-03
   1 F= -.68931418E+03 E0= -.68928154E+03  d E =-.652848E-01

LuGa, as DFT relaxed it:
Cmcm; a 4.238, b 10.507, c 3.925, α 90.0, β 90.0, γ 90.0
Lu 4c 0.000 0.639 0.750
Ga 4c 0.000 0.921 0.750
Lu has 15 neighbours at 2.96–3.93 Å; Ga has 9 neighbours at 2.57–3.12 Å.

The relaxation of LuGa on the coarser k-mesh, printed by the script:
step  energy/eV  volume/Å³  force/(eV/Å)  pressure/GPa  cycles
   1  -99.34152     87.153        0.1146        -0.138      12
   2  -99.33937     88.906        0.1337         -1.62      15
   3  -99.36004     87.748        0.1045        -0.349      18
   4  -99.36341     87.456        0.0213        -0.194      10
   5  -99.36488     87.289        0.0161        -0.012      16
   6  -99.36494     87.383        0.0006        -0.086      14

VASP's OSZICAR for LuGa, on the final 9×9×6 k-mesh:
       N       E                     dE             d eps       ncg     rms          rms(c)
DAV:   1    -0.994128079308E+02   -0.99413E+02   -0.16516E+00 18916   0.885E+00    0.466E+00
DAV:   2    -0.993853188507E+02    0.27489E-01   -0.23691E-01 19308   0.531E+00    0.321E+00
DAV:   3    -0.993953663782E+02   -0.10048E-01   -0.50937E-02 23900   0.107E+00    0.320E+00
DAV:   4    -0.993848799754E+02    0.10486E-01   -0.21884E-02 20148   0.543E-01    0.706E+00
DAV:   5    -0.993959332875E+02   -0.11053E-01   -0.18873E-02 21224   0.818E-01    0.577E-01
DAV:   6    -0.993960211511E+02   -0.87864E-04   -0.15066E-03 18524   0.180E-01    0.282E-01
DAV:   7    -0.993960533683E+02   -0.32217E-04   -0.82223E-05 21772   0.346E-02    0.161E-01
DAV:   8    -0.993961356693E+02   -0.82301E-04   -0.68014E-06 16288   0.171E-02    0.866E-02
DAV:   9    -0.993962090710E+02   -0.73402E-04   -0.57282E-06 15028   0.165E-02    0.946E-03
DAV:  10    -0.993961927218E+02    0.16349E-04   -0.46419E-07 10672   0.756E-03    0.213E-03
DAV:  11    -0.993961892384E+02    0.34834E-05   -0.23345E-07 10968   0.414E-03    0.148E-03
DAV:  12    -0.993961897512E+02   -0.51279E-06   -0.11791E-07 10380   0.301E-03
   1 F= -.99396190E+02 E0= -.99388762E+02  d E =-.148560E-01

Ga4W, as DFT relaxed it:
Im-3m; a 5.826, b 5.826, c 5.826, α 90.0, β 90.0, γ 90.0
Ga 8c 0.750 0.250 0.250
W 2a 0.000 0.000 0.000
Ga has 2 neighbours at 2.52 Å; W has 8 neighbours at 2.52 Å.

The relaxation of Ga4W on the coarser k-mesh, printed by the script:
step  energy/eV  volume/Å³  force/(eV/Å)  pressure/GPa  cycles
   1  -97.41823     99.601             0        -0.736      13
   2  -97.41964     98.862             0         0.057      19

VASP's OSZICAR for Ga4W, on the final 8×8×8 k-mesh:
       N       E                     dE             d eps       ncg     rms          rms(c)
DAV:   1    -0.974290473999E+02   -0.97429E+02   -0.21151E+00  3656   0.129E+01    0.379E+01
DAV:   2    -0.973996971338E+02    0.29350E-01   -0.27149E-01  3896   0.586E+00    0.219E+01
DAV:   3    -0.974106485105E+02   -0.10951E-01   -0.56901E-02  4176   0.176E+00    0.504E+00
DAV:   4    -0.974079354185E+02    0.27131E-02   -0.16112E-02  3448   0.144E+00    0.381E+00
DAV:   5    -0.974077207190E+02    0.21470E-03   -0.41160E-03  4264   0.399E-01    0.682E-01
DAV:   6    -0.974074691326E+02    0.25159E-03   -0.73972E-04  3504   0.241E-01    0.480E-01
DAV:   7    -0.974072044926E+02    0.26464E-03   -0.74005E-05  4096   0.581E-02    0.282E-01
DAV:   8    -0.974073479956E+02   -0.14350E-03   -0.55854E-06  2856   0.150E-02    0.495E-02
DAV:   9    -0.974073363801E+02    0.11615E-04   -0.58094E-07  2336   0.541E-03    0.253E-02
DAV:  10    -0.974073229741E+02    0.13406E-04   -0.11981E-07  2128   0.299E-03    0.435E-03
DAV:  11    -0.974073248378E+02   -0.18637E-05   -0.39083E-08  2088   0.208E-03    0.678E-04
DAV:  12    -0.974073242520E+02    0.58575E-06   -0.17427E-08  2040   0.145E-03
   1 F= -.97407324E+02 E0= -.97406709E+02  d E =-.122955E-02

GaW3, as DFT relaxed it:
Pm-3n; a 4.952, b 4.952, c 4.952, α 90.0, β 90.0, γ 90.0
Ga 2a 0.000 0.000 0.000
W 6c 0.250 0.000 0.500
Ga has 12 neighbours at 2.77 Å; W has 14 neighbours at 2.48–3.03 Å.

The relaxation of GaW3 on the coarser k-mesh, printed by the script:
step   energy/eV  volume/Å³  force/(eV/Å)  pressure/GPa  cycles
   1  -340.54499    122.234             0        -1.863      10
   2  -340.54989    121.418             0        -0.006      15

VASP's OSZICAR for GaW3, on the final 7×7×7 k-mesh:
       N       E                     dE             d eps       ncg     rms          rms(c)
DAV:   1    -0.340522064793E+03   -0.34052E+03   -0.37196E+00  3168   0.141E+01    0.935E+01
DAV:   2    -0.340515665890E+03    0.63989E-02   -0.30790E-01  4584   0.388E+00    0.546E+01
DAV:   3    -0.340520965645E+03   -0.52998E-02   -0.42424E-02  4128   0.116E+00    0.644E+00
DAV:   4    -0.340519952505E+03    0.10131E-02   -0.39431E-03  3848   0.547E-01    0.202E+00
DAV:   5    -0.340519797262E+03    0.15524E-03   -0.42829E-04  4168   0.121E-01    0.508E-01
DAV:   6    -0.340519747517E+03    0.49744E-04   -0.25472E-05  3440   0.255E-02    0.752E-02
DAV:   7    -0.340519764521E+03   -0.17004E-04   -0.35188E-06  2544   0.102E-02    0.555E-02
DAV:   8    -0.340519762517E+03    0.20038E-05   -0.11279E-06  2040   0.780E-03
   1 F= -.34051976E+03 E0= -.34050845E+03  d E =-.226281E-01
